# Vibrations at the zone centre, in DFT: In2Ni3Si3, polymorph S10

The nominal charges in In2Ni3Si3 are In +3, Ni +2 and Si -4.

Settings, polymorph S10 of In2Ni3Si3
Our DFT code, 500 eV, 0 K, no spin or spin–orbit coupling; structure and forces: r²SCAN+rVV10
occupations: Gaussian smearing of 0.1 eV; no gap in r²SCAN+rVV10 on the 6×6×2 k-mesh
error bars cover: k-mesh, cutoff, step and force noise; never the functional's error or temperature
not calculated: wave vectors other than Γ, anharmonicity

Optical modes at Γ, polymorph S10 of In2Ni3Si3: P1, 64 atoms, 15.12 Å³/atom
modes: 189; imaginary: 0; noise floor of the force constants, for the lowest mode: 2 cm⁻¹
total energy at rest: -3833.8708 eV/atom, comparable only within one build of our DFT code
Raman active: 189A; infrared active: 189A; silent: none
mode  cm⁻¹         symmetry  kinetic energy; motion
1     12.2 ± 0.7   A         In 93%
2     20.6         A         In 83%
188   425.6        A         Si 86%; stretches Ni–Si
189   435.1 ± 0.4  A         Si 85%; stretches Ni–Si

The learned potential's modes at Γ less DFT's, paired in order, polymorph S10 of In2Ni3Si3
mean: -2.4 cm⁻¹; root mean square: 3.3; largest in size: 8.6
the potential's lowest: 11 cm⁻¹; its highest: 427

Wall time and hardware
Our DFT code, r²SCAN+rVV10, a relaxation of the cell and the atoms: 64 atoms (P1 at rest), 6×6×2 k-points, 500 eV, 31 s on one NVIDIA H100 GPU
Our DFT code, r²SCAN+rVV10, the forces and stress at rest: 64 atoms (P1 at rest), 6×6×2 k-points, 500 eV, 9 s on one NVIDIA H100 GPU
Our DFT code, r²SCAN+rVV10, the forces of a displaced cell: 64 atoms (P1 at rest), 6×6×2 k-points, 500 eV, 9 s (median of 384 runs) on one NVIDIA H100 GPU
Our DFT code, r²SCAN+rVV10, the forces of a frozen mode: 64 atoms (P1 at rest), 6×6×2 k-points, 500 eV, 10 s (median of 4 runs) on one NVIDIA H100 GPU
Our DFT code, r²SCAN+rVV10, the forces of a frozen mode: 64 atoms (P1 at rest), 9×9×2 k-points, 500 eV, 19 s (median of 4 runs) on one NVIDIA H100 GPU
Our DFT code, r²SCAN+rVV10, the forces of a frozen mode: 64 atoms (P1 at rest), 6×6×2 k-points, 650 eV, 12 s (median of 4 runs) on one NVIDIA H100 GPU
